# Powder patterns and thermal motion: Sm4Au3Br11, polymorph S4

DFT here is VASP in r²SCAN+rVV10.

The nominal charges in Sm4Au3Br11 are Sm +2, Au +1 and Br -1.

Conventional cell of polymorph S4 at 300 K, from DFT's static cell and the learned potential's expansion by zero-point and thermal motion together
| Space group | a (Å) | b | c | α (°) | β | γ |
| --- | --- | --- | --- | --- | --- | --- |
| P-1 | 7.625 | 8.305 | 18.223 | 95.8 | 101.3 | 90.9 |

Its highest X-ray peaks from 2θ = 3.1° to 70°, simulated for a wavelength of 1.5406 Å and lines 0.12° wide, each given by the reflection that adds the most at its top, and how far the learned potential's own cell would shift that
| h k l | d (Å) | 2θ (°) | Peak's height (highest = 100) | Shift in 2θ (°) |
| --- | --- | --- | --- | --- |
| 0 0 1 | 17.767 | 4.97 | 100 | 0.21 |
| 0 0 2 | 8.883 | 9.95 | 12 | 0.43 |
| 1 0 −1 | 7.437 | 11.89 | 23 | 0.15 |
| 1 2 −4 | 3.070 | 29.06 | 11 | 0.81 |
| 0 0 6 | 2.961 | 30.16 | 18 | 1.34 |
| 2 −2 0 | 2.823 | 31.67 | 11 | −0.22 |

Mean square displacements in S4 at 300 K, in the learned potential (Å²)
| Br | Sm | Au |
| --- | --- | --- |
| 0.0172 | 0.0145 | 0.0160 |

Limits and warnings
Texture, absorption, anomalous scattering and diffuse scattering are left out.
The neutron pattern is the nuclei's alone, with no magnetic lines.
Neutrons are strongly absorbed by natural Sm, and that absorption is left out.
For these phonons DFT's structure of S4 was relaxed afresh in the learned potential, which changed it by −5.0% in volume and up to 0.27 Å in an atom's place. Only the thermal motion and expansion come from the result, which can differ from the search's structure too.
For Au in S4 42% of the rms force isn't harmonic at 600 K, so that element's motion is rough from there.
No separate long-range electric term is added to the phonons, so the splitting of longitudinal from transverse optical modes is missing at Γ and rough near it.


DFT did not finish relaxing S4, so its peaks' angles, and their shifts in the learned potential's cell, are for a cell that isn't
  at DFT's minimum.